# A pull to the peak of the stress for O2: K3TaNbRuO9

Its self-consistent runs, the preliminary ones and those for corrections included. Energies and band edges depend on the cutoff and k-points, and different programs and functionals share no zero. A gap that is reported also takes in k-points off these meshes
| Program | Functional | Cutoff (eV) | Cell | Å³/atom | k-points | Energy (eV) | Band edges on its mesh (eV) | Pressure (GPa) | Largest force (eV/Å) |
| --- | --- | --- | --- | --- | --- | --- | --- | --- | --- |
| Our DFT code | r2scan+rvv10 (spin) | 500 | K6Ru2Ta2Nb2O18 | 12.314 | 11 | −60290.27263 | 9.0343 9.7325 | −0.423 | 0.0736 |
| Our DFT code | r2scan+rvv10 (spin) | 500 | K6Ru2Ta2Nb2O18 | 12.287 | 18 | −60290.27980 | 9.0817 9.7746 | 0.004 | 0.0098 |
| Our DFT code | r2scan+rvv10 (spin) | 500 | K6Ru2Ta2Nb2O18 | 12.287 | 46 | −60290.27977 | 9.0920 9.7747 | 0.005 | 0.0097 |
| Our DFT code | r2scan+rvv10 (spin) | 500 | K6Ru2Ta2Nb2O18 | 12.287 | 39 | −60290.27980 | 9.0842 9.7799 | 0.004 | 0.0097 |
| Our DFT code | r2scan+rvv10 (spin) | 500 | K6Ru2Ta2Nb2O18 | 12.340 | 30 | −60290.24966 | 9.0185 9.7040 | −0.861 | 0.0002 |
| Our DFT code | r2scan+rvv10 (spin) | 500 | K6Ru2Ta2Nb2O18 | 12.482 | 30 | −60290.20618 | 8.8187 9.5360 | −2.995 | 0.0015 |
| Our DFT code | r2scan+rvv10 (spin) | 500 | K6Ru2Ta2Nb2O18 | 12.443 | 30 | −60290.21229 | 8.8822 9.5717 | −2.453 | 0.0006 |
| Our DFT code | r2scan+rvv10 (spin) | 500 | K6Ru2Ta2Nb2O18 | 12.340 | 30 | −60290.21586 | 9.0095 9.6993 | −0.797 | 0.0017 |
| Our DFT code | r2scan+rvv10 (spin) | 500 | K6Ru2Ta2Nb2O18 | 12.341 | 30 | −60290.24967 | 9.0174 9.7031 | −0.870 | 0.0008 |
| Our DFT code | r2scan+rvv10 (spin) | 500 | K6Ru2Ta2Nb2O18 | 12.496 | 30 | −60289.81414 | 8.8154 9.5146 | −3.075 | 0.0021 |
| Our DFT code | r2scan+rvv10 (spin) | 500 | K6Ru2Ta2Nb2O18 | 12.515 | 30 | −60289.81478 | 8.7926 9.5043 | −3.286 | 0.0008 |
| Our DFT code | r2scan+rvv10 (spin) | 500 | K6Ru2Ta2Nb2O18 | 12.733 | 30 | −60288.58426 | 8.5758 9.4982 | −4.068 | 0.0082 |
| Our DFT code | r2scan+rvv10 (spin) | 500 | K6Ru2Ta2Nb2O18 | 12.875 | 30 | −60288.61604 | 8.4183 9.4308 | −5.230 | 0.0065 |
| Our DFT code | r2scan+rvv10 (spin) | 500 | K6Ru2Ta2Nb2O18 | 12.904 | 18 | −60288.61854 | 8.3896 9.4273 | −5.437 | 0.0121 |
| Our DFT code | r2scan+rvv10 (spin) | 500 | K6Ru2Ta2Nb2O18 | 12.928 | 18 | −60288.62104 | 8.3692 9.4405 | −5.536 | 0.0038 |
| Our DFT code | r2scan+rvv10 (spin) | 500 | K6Ru2Ta2Nb2O18 | 12.928 | 18 | −60288.62215 | 8.3724 9.4594 | −5.438 | 0.0025 |
| Our DFT code | r2scan+rvv10 (spin) | 500 | K6Ru2Ta2Nb2O18 | 12.917 | 18 | −60288.62227 | 8.3851 9.4690 | −5.335 | 0.0102 |
| Our DFT code | r2scan+rvv10 (spin) | 500 | K6Ru2Ta2Nb2O18 | 13.312 | 18 | −60287.03461 | 8.0375 9.2902 | −6.117 | 0.0076 |
| Our DFT code | r2scan+rvv10 (spin) | 500 | K6Ru2Ta2Nb2O18 | 13.346 | 18 | −60287.04849 | 8.0075 9.2808 | −6.067 | 0.0124 |
| Our DFT code | r2scan+rvv10 (spin) | 500 | K6Ru2Ta2Nb2O18 | 13.421 | 18 | −60287.05928 | 7.9538 9.2600 | −6.057 | 0.0094 |
| Our DFT code | r2scan+rvv10 (spin) | 500 | K6Ru2Ta2Nb2O18 | 13.920 | 18 | −60285.45621 | 7.6997 9.0288 | −5.323 | 0.0033 |
| Our DFT code | r2scan+rvv10 (spin) | 500 | K6Ru2Ta2Nb2O18 | 14.126 | 18 | −60285.56595 | 7.6478 8.9839 | −4.623 | 0.0033 |
| Our DFT code | r2scan+rvv10 (spin) | 500 | K6Ru2Ta2Nb2O18 | 14.430 | 18 | −60285.71804 | 7.5682 8.8813 | −3.647 | 0.0106 |
| Our DFT code | r2scan+rvv10 (spin) | 500 | K6Ru2Ta2Nb2O18 | 14.675 | 18 | −60285.81983 | 7.4451 8.7509 | −3.236 | 0.0054 |
| Our DFT code | r2scan+rvv10 (spin) | 500 | K6Ru2Ta2Nb2O18 | 14.682 | 18 | −60285.84295 | 7.4650 8.7653 | −2.980 | 0.0053 |
| Our DFT code | r2scan+rvv10 (spin) | 500 | K6Ru2Ta2Nb2O18 | 14.631 | 18 | −60285.85598 | 7.5381 8.8203 | −2.678 | 0.0041 |
| Our DFT code | r2scan+rvv10 (spin) | 500 | K6Ru2Ta2Nb2O18 | 14.641 | 18 | −60285.85656 | 7.5299 8.8110 | −2.725 | 0.0050 |
| Our DFT code | r2scan+rvv10 (spin) | 500 | K6Ru2Ta2Nb2O18 | 13.169 | 18 | −60287.86663 | 8.1557 9.3864 | −5.897 | 0.0118 |
| Our DFT code | r2scan+rvv10 (spin) | 500 | K6Ru2Ta2Nb2O18 | 13.165 | 18 | −60287.86655 | 8.1562 9.3769 | −6.008 | 0.0098 |
| Our DFT code | r2scan+rvv10 (spin) | 500 | K6Ru2Ta2Nb2O18 | 13.671 | 18 | −60286.24139 | 7.7986 9.1443 | −5.878 | 0.0089 |
| Our DFT code | r2scan+rvv10 (spin) | 500 | K6Ru2Ta2Nb2O18 | 13.751 | 18 | −60286.25429 | 7.7492 9.1135 | −5.873 | 0.0097 |
| Our DFT code | r2scan+rvv10 (spin) | 500 | K6Ru2Ta2Nb2O18 | 13.780 | 18 | −60286.25791 | 7.7356 9.1073 | −5.808 | 0.0046 |
| Our DFT code | r2scan+rvv10 (spin) | 500 | K6Ru2Ta2Nb2O18 | 13.293 | 18 | −60287.46668 | 8.0542 9.3247 | −6.075 | 0.0124 |
| Our DFT code | r2scan+rvv10 (spin) | 500 | K6Ru2Ta2Nb2O18 | 13.601 | 18 | −60286.65314 | 7.8324 9.1842 | −6.019 | 0.0103 |
| Our DFT code | r2scan+rvv10 (spin) | 500 | K6Ru2Ta2Nb2O18 | 13.590 | 18 | −60286.65178 | 7.8365 9.1777 | −6.138 | 0.0089 |
